# Adsorption in HSE06 for S1: CsZnCuF4

Its self-consistent runs, the preliminary ones and those for corrections included. Energies and band edges depend on the cutoff and k-points, and different programs and functionals share no zero. A gap that is reported also takes in k-points off these meshes
| Program | Functional | Cutoff (eV) | Cell | Å³/atom | k-points | Energy (eV) | Band edges on its mesh (eV) | Pressure (GPa) | Largest force (eV/Å) |
| --- | --- | --- | --- | --- | --- | --- | --- | --- | --- |
| Our DFT code | r2scan+rvv10 | 500 | Cs4Cu4Zn4F16 | 16.087 | 10 | −75522.70652 | 5.9349 7.7145 | −0.192 | 0.0276 |
| Our DFT code | r2scan+rvv10 | 500 | Cs4Cu4Zn4F16 | 16.055 | 10 | −75522.70760 | 5.9593 7.7485 | 0.003 | 0.0029 |
| Our DFT code | r2scan+rvv10 | 500 | Cs4Cu4Zn4F16 | 16.055 | 30 | −75522.70753 | 5.9593 7.7485 | 0.003 | 0.0029 |
| Our DFT code | r2scan+rvv10 | 500 | F32Cu8Cs8Zn8 | 37.895 | 4 | −151041.01246 | −0.0170 1.5402 | −0.164 | 0.0200 |
| Our DFT code | r2scan+rvv10 | 500 | F32Cu8Cs8Zn8C1O1 | 36.589 | 4 | −151859.83676 | 0.1477 1.5010 | −0.146 | 0.4504 |
| Our DFT code | r2scan+rvv10 | 500 | F32Cu8Cs8Zn8C1O1 | 36.589 | 4 | −151859.83206 | 0.1554 1.5109 | −0.151 | 0.4493 |
| Our DFT code | r2scan+rvv10 | 500 | F32Cu8Cs8Zn8C1O1 | 36.589 | 4 | −151859.75591 | 0.1889 1.3871 | −0.167 | 0.4910 |
| Our DFT code | r2scan+rvv10 | 500 | F32Cu8Cs8Zn8C1O1 | 36.589 | 4 | −151859.85611 | 0.0938 1.5725 | −0.138 | 0.4644 |
| Our DFT code | r2scan+rvv10 | 500 | F32Cu8Cs8Zn8C1O1 | 36.589 | 4 | −151859.85631 | 0.0943 1.5772 | −0.139 | 0.4669 |
| Our DFT code | r2scan+rvv10 | 500 | F32Cu8Cs8Zn8C1O1 | 36.589 | 4 | −151859.82638 | 0.0931 1.5626 | −0.141 | 0.4915 |
| Our DFT code | r2scan+rvv10 | 500 | F32Cu8Cs8Zn8C1O1 | 36.589 | 8 | −151859.85644 | 0.1043 1.5597 | −0.139 | 0.4669 |
| Our DFT code | r2scan+rvv10 | 500 | F32Cu8Cs8Zn8 | 37.895 | 8 | −151041.01247 | −0.0167 1.5405 | −0.164 | 0.0200 |
| Our DFT code | r2scan+rvv10 | 500 | F32Cu8Cs8Zn8 | 37.895 | 4 | −151041.01215 | −0.0120 1.5459 | −0.158 | 0.0368 |
| Our DFT code | r2scan+rvv10 | 500 | F32Cu8Cs8Zn8 | 37.895 | 4 | −151041.01245 | −0.0167 1.5405 | −0.164 | 0.0200 |
| Our DFT code | r2scan+rvv10 | 500 | O1C1 | 975.000 | 1 | −817.71853 | −9.3263 −1.5214 | 0.000 | 0.0063 |
| Our DFT code | hse06+d4 | 420 | F32Cu8Cs8Zn8C1O1 | 36.589 | 4 | −151663.66484 | −0.6472 1.8510 |  | 1.7416 |
| Our DFT code | r2scan+rvv10 | 500 | F32Cu8Cs8Zn8C1O1 | 36.589 | 4 | −151859.85631 | 0.0942 1.5771 |  | 0.4668 |
| Our DFT code | r2scan+rvv10 | 500 | F32Cu8Cs8Zn8C1O1 | 36.589 | 8 | −151859.85644 | 0.1043 1.5597 |  | 0.4669 |
| Our DFT code | r2scan+rvv10 | 500 | F32Cu8Cs8Zn8 | 37.895 | 4 | −151041.01245 | −0.0167 1.5405 |  | 0.0200 |
| Our DFT code | r2scan+rvv10 | 500 | F32Cu8Cs8Zn8 | 37.895 | 8 | −151041.01247 | −0.0167 1.5405 |  | 0.0200 |
| Our DFT code | hse06+d4 | 420 | F32Cu8Cs8Zn8 | 37.895 | 4 | −150846.49209 | −0.9419 2.0064 |  | 0.3603 |
| Our DFT code | hse06+d4 | 420 | O1C1 | 975.000 | 1 | −816.33503 | −10.2183 −1.0439 |  | 0.5005 |
| Our DFT code | hse06+d4 | 420 | F32Cu8Cs8Zn8 | 37.895 | 4 | −150846.61034 | −0.8595 2.0910 |  | 0.3606 |
| Our DFT code | r2scan+rvv10 | 500 | F32Cu8Cs8Zn8 | 37.895 | 4 | −151040.93154 | 0.0700 1.6216 |  | 0.3784 |
| Our DFT code | r2scan+rvv10 | 500 | F32Cu8Cs8Zn8 | 37.895 | 8 | −151040.93154 | 0.0700 1.6216 |  | 0.3785 |
| Our DFT code | hse06+d4 | 420 | F32Cu8Cs8Zn8C1O1 | 36.589 | 4 | −151663.75179 | −0.4794 1.8596 |  | 0.4243 |
| Our DFT code | r2scan+rvv10 | 500 | F32Cu8Cs8Zn8C1O1 | 36.589 | 4 | −151859.76193 | 0.2694 1.5912 |  | 1.7388 |
| Our DFT code | r2scan+rvv10 | 500 | F32Cu8Cs8Zn8C1O1 | 36.589 | 8 | −151859.76205 | 0.2789 1.5757 |  | 1.7389 |
